# A search for the first reaction for F2-1: Si3Sn2Se9O

Its self-consistent runs, the preliminary ones and those for corrections included. Energies and band edges depend on the cutoff and k-points, and different programs and functionals share no zero
| Program | Functional | Cutoff (eV) | Cell | Å³/atom | k-points | Energy (eV) | Pressure (GPa) | Largest force (eV/Å) |
| --- | --- | --- | --- | --- | --- | --- | --- | --- |
| VASP | r2scan+rvv10 (spin) | 500 | Si3O6 | 12.652 | 13 | −88.07432 |  | 0.0494 |
| VASP | r2scan+rvv10 | 600 | Si3O6 | 12.206 | 7 | −88.09408 | −0.076 | 0.0245 |
| VASP | r2scan+rvv10 | 600 | Si3O6 | 12.206 | 27 | −88.09413 | −0.072 | 0.0242 |
| VASP | r2scan+rvv10 (spin) | 500 | Si4Se8 | 28.550 | 8 | −154.07810 |  | 0.0555 |
| VASP | r2scan+rvv10 | 600 | Si4Se8 | 26.765 | 6 | −154.13678 | 0.025 | 0.0063 |
| VASP | r2scan+rvv10 | 600 | Si4Se8 | 26.778 | 6 | −154.13682 | −0.002 | 0.0024 |
| VASP | r2scan+rvv10 | 600 | Si4Se8 | 26.778 | 24 | −154.15517 | 0.005 | 0.0137 |
| VASP | r2scan+rvv10 (spin) | 500 | Sn1Se2 | 27.707 | 12 | −53.91321 |  | 0.0283 |
| VASP | r2scan+rvv10 | 600 | Sn1Se2 | 26.732 | 9 | −53.85900 | −0.029 | 0.0007 |
| VASP | r2scan+rvv10 | 600 | Sn1Se2 | 26.574 | 12 | −53.92648 | −0.044 | 0.0051 |
| VASP | r2scan+rvv10 | 600 | Sn1Se2 | 26.574 | 38 | −53.95808 | −0.120 | 0.0317 |
| VASP | r2scan+rvv10 (spin) | 500 | Si2Se4 | 31.674 | 8 | −76.92326 |  | 0.0597 |
| VASP | r2scan+rvv10 | 600 | Si2Se4 | 28.003 | 8 | −76.99636 | 0.027 | 0.0018 |
| VASP | r2scan+rvv10 | 600 | Si2Se4 | 28.027 | 8 | −76.99661 | 0.007 | 0.0023 |
| VASP | r2scan+rvv10 | 600 | Si2Se4 | 28.027 | 27 | −76.99295 | 0.039 | 0.0080 |
| VASP | r2scan+rvv10 (spin) | 500 | Ag1Sn1Se2 | 23.142 | 8 | −72.87693 |  | 0.1348 |
| VASP | r2scan+rvv10 | 600 | Ag1Sn1Se2 | 22.797 | 16 | −72.78380 | 0.026 | 0.0014 |
| VASP | r2scan+rvv10 (spin) | 500 | Ag1Sn1Se2 | 22.797 | 35 | −72.81416 |  | 0.0942 |
| VASP | r2scan+rvv10 | 500 | Ag1Sn1Se2 | 22.797 | 35 | −72.81416 |  | 0.0944 |
| VASP | r2scan+rvv10 | 600 | Ag1Sn1Se2 | 22.797 | 132 | −72.82500 | −0.122 | 0.0777 |
| VASP | r2scan+rvv10 (spin) | 500 | Ag2Sn3Se6 | 24.347 | 10 | −199.49659 |  | 0.1612 |
| VASP | r2scan+rvv10 | 600 | Ag2Sn3Se6 | 24.036 | 14 | −199.55195 | 0.047 | 0.0269 |
| VASP | r2scan+rvv10 (spin) | 500 | Ag2Sn3Se6 | 24.036 | 33 | −199.47738 |  | 0.1244 |
| VASP | r2scan+rvv10 | 500 | Ag2Sn3Se6 | 24.036 | 33 | −199.47739 |  | 0.1238 |
| VASP | r2scan+rvv10 | 600 | Ag2Sn3Se6 | 24.036 | 60 | −199.53260 | 0.072 | 0.1053 |
| VASP | r2scan+rvv10 (spin) | 500 | Ag1Sn4Se8 | 26.872 | 4 | −234.48829 |  | 0.0648 |
| VASP | r2scan+rvv10 | 600 | Ag1Sn4Se8 | 26.069 | 6 | −234.65606 | −0.015 | 0.0036 |
| VASP | r2scan+rvv10 (spin) | 500 | Ag1Sn4Se8 | 26.069 | 13 | −234.60920 |  | 0.0361 |
| VASP | r2scan+rvv10 | 500 | Ag1Sn4Se8 | 26.069 | 13 | −234.60919 |  | 0.0372 |
| VASP | r2scan+rvv10 | 600 | Ag1Sn4Se8 | 26.069 | 19 | −234.65203 | −0.029 | 0.0168 |
